# A search for the first reaction for F3-15: ZnFeNiI6

Its self-consistent runs, the preliminary ones and those for corrections included. Energies and band edges depend on the cutoff and k-points, and different programs and functionals share no zero
| Program | Functional | Cutoff (eV) | Cell | Å³/atom | k-points | Energy (eV) | Pressure (GPa) | Largest force (eV/Å) |
| --- | --- | --- | --- | --- | --- | --- | --- | --- |
| VASP | r2scan+rvv10 (spin) | 500 | Fe2I4 | 43.465 | 6 | −129.61739 |  | 0.1242 |
| VASP | r2scan+rvv10 (spin) | 600 | Fe2I4 | 36.741 | 6 | −129.87530 | −0.025 | 0.0017 |
| VASP | r2scan+rvv10 (spin) | 600 | Fe2I4 | 36.615 | 6 | −129.87542 | 0.017 | 0.0024 |
| VASP | r2scan+rvv10 | 500 | Fe2I4 | 36.615 | 8 | −125.09241 |  | 1.5172 |
| VASP | r2scan+rvv10 (spin) | 500 | Fe2I4 | 36.615 | 8 | −129.78025 |  | 0.0238 |
| VASP | r2scan+rvv10 (spin) | 500 | Fe2I4 | 36.615 | 8 | −129.34293 |  | 0.2015 |
| VASP | r2scan+rvv10 (spin) | 500 | Fe4I8 | 36.615 | 8 | −259.59832 |  | 0.0259 |
| VASP | r2scan+rvv10 (spin) | 500 | Fe2I4 | 36.615 | 12 | −129.78137 |  | 0.0242 |
| VASP | r2scan+rvv10 (spin) | 500 | Fe4I8 | 36.615 | 10 | −258.79277 |  | 0.6674 |
| VASP | r2scan+rvv10 (spin) | 500 | Fe2I4 | 36.615 | 11 | −129.77487 |  | 0.0197 |
| VASP | r2scan+rvv10 (spin) | 500 | Fe4I8 | 36.615 | 6 | −259.57668 |  | 0.0182 |
| VASP | r2scan+rvv10 (spin) | 500 | Fe2I4 | 36.615 | 8 | −129.77435 |  | 0.0204 |
| VASP | r2scan+rvv10 (spin) | 600 | Fe4I8 | 36.615 | 21 | −259.84224 | −0.107 | 0.0173 |
| VASP | r2scan+rvv10 (spin) | 500 | Fe2I4 | 43.465 | 15 | −129.62694 |  | 0.1186 |
| VASP | r2scan+rvv10 (spin) | 500 | Fe2I4 | 43.465 | 15 | −129.21997 |  | 0.0647 |
| VASP | r2scan+rvv10 (spin) | 500 | Fe4I8 | 43.465 | 18 | −258.47339 |  | 0.6695 |
| VASP | r2scan+rvv10 (spin) | 500 | Fe2I4 | 43.465 | 17 | −129.62748 |  | 0.1183 |
| VASP | r2scan+rvv10 (spin) | 500 | Ni1I2 | 31.645 | 10 | −62.00723 |  | 0.0360 |
| VASP | r2scan+rvv10 (spin) | 600 | Ni1I2 | 30.283 | 8 | −62.02016 | −0.007 | 0.0027 |
| VASP | r2scan+rvv10 (spin) | 600 | Ni1I2 | 29.534 | 10 | −62.05691 | 0.017 | 0.0041 |
| VASP | r2scan+rvv10 (spin) | 600 | Ni1I2 | 29.534 | 35 | −62.05721 | 0.094 | 0.0042 |
| VASP | r2scan+rvv10 | 500 | Ni1I2 | 29.534 | 16 | −61.14193 |  | 0.2919 |
| VASP | r2scan+rvv10 (spin) | 500 | Ni1I2 | 29.534 | 16 | −62.02269 |  | 0.0076 |
| VASP | r2scan+rvv10 (spin) | 500 | Ni2I4 | 29.534 | 20 | −123.99535 |  | 0.0315 |
| VASP | r2scan+rvv10 (spin) | 500 | Ni2I4 | 29.534 | 10 | −124.07181 |  | 0.0056 |
| VASP | r2scan+rvv10 (spin) | 500 | Ni1I2 | 29.534 | 20 | −62.02519 |  | 0.0069 |
| VASP | r2scan+rvv10 (spin) | 500 | Ni2I4 | 29.534 | 21 | −124.01363 |  | 0.0403 |
| VASP | r2scan+rvv10 (spin) | 600 | Ni2I4 | 29.534 | 20 | −124.13534 | 0.014 | 0.0090 |
| VASP | r2scan+rvv10 (spin) | 500 | Zn16I32 | 40.875 | 3 | −946.56998 |  | 0.0246 |
| VASP | r2scan+rvv10 | 600 | Zn16I32 | 37.110 | 3 | −947.02758 | 0.010 | 0.0021 |
| VASP | r2scan+rvv10 | 600 | Zn16I32 | 37.110 | 5 | −947.13273 | −0.061 | 0.0105 |
| VASP | r2scan+rvv10 | 600 | O1H2 | 650.000 | 1 | −15.06425 | −0.002 | 0.0013 |
| VASP | r2scan+rvv10 | 600 | O1H2 | 650.000 | 1 | −15.06426 | −0.002 | 0.0012 |
| VASP | r2scan+rvv10 (spin) | 500 | H24O12 | 7.553 | 6 | −189.25167 |  | 0.1471 |
| VASP | r2scan+rvv10 | 600 | H24O12 | 7.623 | 6 | −189.36414 | 0.038 | 0.0126 |
| VASP | r2scan+rvv10 | 600 | H24O12 | 7.623 | 16 | −189.36403 | −0.232 | 0.0126 |
| VASP | r2scan+rvv10 (spin) | 500 | H24O12 | 7.799 | 6 | −189.14530 |  | 0.1302 |
| VASP | r2scan+rvv10 | 600 | H24O12 | 7.701 | 6 | −189.29032 | 0.011 | 0.0062 |
| VASP | r2scan+rvv10 | 600 | H24O12 | 7.701 | 18 | −189.29003 | −0.193 | 0.0065 |
| VASP | r2scan+rvv10 (spin) | 500 | H8O4 | 6.227 | 12 | −63.04217 |  | 0.1829 |
| VASP | r2scan+rvv10 | 600 | H8O4 | 6.064 | 12 | −63.09340 | 0.126 | 0.0226 |
| VASP | r2scan+rvv10 | 600 | H8O4 | 6.064 | 40 | −63.09294 | −0.169 | 0.0225 |
| VASP | r2scan+rvv10 (spin) | 500 | Fe1Ni3 | 10.813 | 10 | −52.76735 |  | 0.0000 |
| VASP | r2scan+rvv10 (spin) | 600 | Fe1Ni3 | 10.695 | 19 | −52.90986 | 0.024 | 0.0000 |
| VASP | r2scan+rvv10 | 500 | Fe1Ni3 | 10.695 | 35 | −50.69726 |  | 0.0000 |
| VASP | r2scan+rvv10 (spin) | 500 | Fe1Ni3 | 10.695 | 35 | −52.76641 |  | 0.0000 |
| VASP | r2scan+rvv10 (spin) | 500 | Fe2Ni6 | 10.695 | 20 | −104.38505 |  | 0.0000 |
| VASP | r2scan+rvv10 (spin) | 500 | Fe1Ni3 | 10.695 | 40 | −52.76762 |  | 0.0000 |
| VASP | r2scan+rvv10 (spin) | 500 | Fe2Ni6 | 10.695 | 56 | −104.63526 |  | 0.0000 |
| VASP | r2scan+rvv10 (spin) | 500 | Fe1Ni3 | 10.695 | 44 | −52.76499 |  | 0.0000 |
| VASP | r2scan+rvv10 (spin) | 500 | Fe2Ni6 | 10.695 | 58 | −104.51468 |  | 0.0000 |
| VASP | r2scan+rvv10 (spin) | 600 | Fe1Ni3 | 10.695 | 110 | −52.90648 | 0.430 | 0.0000 |
| VASP | r2scan+rvv10 (spin) | 500 | Fe6O8 | 10.751 | 4 | −159.30043 |  | 0.0158 |
| VASP | r2scan+rvv10 (spin) | 600 | Fe6O8 | 10.684 | 8 | −159.68650 | 0.069 | 0.0109 |
| VASP | r2scan+rvv10 | 500 | Fe6O8 | 10.684 | 10 | −150.12415 |  | 0.5139 |
| VASP | r2scan+rvv10 (spin) | 500 | Fe6O8 | 10.684 | 10 | −159.29487 |  | 0.0166 |
| VASP | r2scan+rvv10 (spin) | 500 | Fe6O8 | 10.684 | 18 | −159.90878 |  | 0.4779 |
| VASP | r2scan+rvv10 (spin) | 500 | Fe6O8 | 10.684 | 10 | −160.63191 |  | 0.5359 |
| VASP | r2scan+rvv10 (spin) | 600 | Fe6O8 | 10.320 | 8 | −161.19203 | 0.018 | 0.0017 |
| VASP | r2scan+rvv10 (spin) | 600 | Fe6O8 | 10.320 | 20 | −161.19183 | −0.111 | 0.0290 |
| VASP | r2scan+rvv10 (spin) | 500 | H36I4O16 | 10.696 | 7 | −365.48182 |  | 0.1780 |
| VASP | r2scan+rvv10 | 600 | H36I4O16 | 10.573 | 6 | −365.69004 | 0.024 | 0.0317 |
| VASP | r2scan+rvv10 | 600 | H36I4O16 | 10.573 | 26 | −365.69177 | −0.137 | 0.0319 |
| VASP | r2scan+rvv10 (spin) | 500 | Ni1I2 | 30.464 | 12 | −62.01388 |  | 0.0342 |
| VASP | r2scan+rvv10 (spin) | 600 | Ni1I2 | 29.990 | 7 | −62.04809 | 0.001 | 0.0044 |
| VASP | r2scan+rvv10 | 500 | Ni1I2 | 29.990 | 12 | −61.15229 |  | 0.3472 |
| VASP | r2scan+rvv10 (spin) | 500 | Ni1I2 | 29.990 | 12 | −62.01650 |  | 0.0013 |
| VASP | r2scan+rvv10 (spin) | 500 | Ni2I4 | 29.990 | 13 | −123.99461 |  | 0.0367 |
| VASP | r2scan+rvv10 (spin) | 500 | Ni1I2 | 29.990 | 14 | −62.02180 |  | 0.0001 |
| VASP | r2scan+rvv10 (spin) | 500 | Ni2I4 | 29.990 | 7 | −124.05847 |  | 0.0094 |
| VASP | r2scan+rvv10 (spin) | 500 | Ni2I4 | 29.990 | 16 | −123.99955 |  | 0.0408 |
| VASP | r2scan+rvv10 (spin) | 600 | Ni2I4 | 29.990 | 19 | −124.12655 | −0.175 | 0.0134 |
| VASP | r2scan+rvv10 (spin) | 500 | Fe6O8 | 10.750 | 4 | −159.30087 |  | 0.0316 |
| VASP | r2scan+rvv10 (spin) | 600 | Fe6O8 | 10.683 | 8 | −159.68686 | −0.017 | 0.0126 |
| VASP | r2scan+rvv10 | 500 | Fe6O8 | 10.683 | 10 | −150.12863 |  | 0.5129 |
| VASP | r2scan+rvv10 (spin) | 500 | Fe6O8 | 10.683 | 10 | −159.29549 |  | 0.0145 |
| VASP | r2scan+rvv10 (spin) | 500 | Fe6O8 | 10.683 | 18 | −159.90998 |  | 0.4772 |
| VASP | r2scan+rvv10 (spin) | 500 | Fe6O8 | 10.683 | 10 | −160.63379 |  | 0.5348 |
| VASP | r2scan+rvv10 (spin) | 600 | Fe6O8 | 10.306 | 8 | −161.19040 | 0.305 | 0.0139 |
| VASP | r2scan+rvv10 (spin) | 600 | Fe6O8 | 10.306 | 20 | −161.19287 | 0.160 | 0.0407 |
| VASP | r2scan+rvv10 (spin) | 500 | H52I4O24 | 10.403 | 4 | −491.21743 |  | 0.1436 |
| VASP | r2scan+rvv10 | 600 | H52I4O24 | 9.698 | 4 | −491.62192 | −0.015 | 0.0405 |
| VASP | r2scan+rvv10 | 600 | H52I4O24 | 9.691 | 4 | −491.62603 | −0.006 | 0.0079 |
| VASP | r2scan+rvv10 | 600 | H52I4O24 | 9.691 | 13 | −491.62485 | −0.171 | 0.0081 |
